# More states and competing phases in DFT: LuTa3SeBr22

DFT here is VASP in r²SCAN+rVV10.

LuSeBr7, as DFT relaxed it:
P-1; a 6.781, b 7.275, c 13.114, α 100.1, β 90.2, γ 116.6
Lu 2i 0.200 0.418 0.913
Se 2i 0.851 0.718 0.687
Br 2i 0.348 0.348 0.098
Br 2i 0.050 0.786 0.541
Br 2i 0.101 0.499 0.734
Br 2i 0.218 0.068 0.814
Br 2i 0.219 0.780 0.033
Br 2i 0.443 0.619 0.390
Br 2i 0.342 0.082 0.327
Lu has 6 Br at 2.67–2.83 Å; Se has 3 Br at 2.34–2.40 Å.

The relaxation of LuSeBr7 on the coarser k-mesh, printed by the script:
step   energy/eV  volume/Å³  force/(eV/Å)  pressure/GPa  cycles
   1  -303.43803    561.524        0.3803         0.873       9
   2  -303.43828    572.826        0.3739         0.546      12
   3  -303.49252    566.129        0.0718         0.056      13
   4   -303.4938    566.756        0.0123        -0.006      12

VASP's OSZICAR for LuSeBr7, on the final 4×4×2 k-mesh:
       N       E                     dE             d eps       ncg     rms          rms(c)
DAV:   1    -0.303529806234E+03   -0.30353E+03   -0.29902E+00  4640   0.785E+00    0.112E+00
DAV:   2    -0.303494900635E+03    0.34906E-01   -0.29482E-01  5816   0.276E+00    0.542E-01
DAV:   3    -0.303491182971E+03    0.37177E-02   -0.52555E-02  5952   0.925E-01    0.275E-01
DAV:   4    -0.303492270777E+03   -0.10878E-02   -0.84606E-03  5496   0.341E-01    0.142E-01
DAV:   5    -0.303492737105E+03   -0.46633E-03   -0.14114E-03  6280   0.234E-01    0.357E-02
DAV:   6    -0.303492859334E+03   -0.12223E-03   -0.59065E-04  5080   0.839E-02    0.243E-02
DAV:   7    -0.303492854602E+03    0.47322E-05   -0.76367E-05  5672   0.272E-02    0.126E-02
DAV:   8    -0.303492847836E+03    0.67664E-05   -0.85020E-06  3264   0.198E-02    0.643E-03
DAV:   9    -0.303492843735E+03    0.41002E-05   -0.13713E-05  3840   0.159E-02
   1 F= -.30349284E+03 E0= -.30349284E+03  d E =-.356778E-45

LuSe2Br11, as DFT relaxed it:
P1; a 6.617, b 7.742, c 18.070, α 90.4, β 90.7, γ 108.0
Lu 0.658 0.106 0.235
Lu 0.386 0.801 0.772
Se 0.209 0.265 0.126
Se 0.576 0.803 0.419
Se 0.467 0.104 0.588
Se 0.835 0.641 0.881
Br 0.098 0.482 0.824
Br 0.005 0.695 0.000
Br 0.945 0.425 0.183
Br 0.823 0.664 0.376
Br 0.197 0.757 0.637
Br 0.039 0.213 0.007
Br 0.847 0.150 0.370
Br 0.303 0.036 0.462
Br 0.463 0.548 0.097
Br 0.392 0.296 0.270
Br 0.378 0.790 0.284
Br 0.651 0.611 0.737
Br 0.456 0.067 0.095
Br 0.221 0.242 0.631
Br 0.587 0.839 0.913
Br 0.913 0.931 0.175
Br 0.741 0.371 0.554
Br 0.581 0.359 0.911
Br 0.665 0.117 0.723
Br 0.303 0.536 0.454
Br 0.130 0.975 0.832
Br 0.741 0.871 0.545
Lu has 6 Br at 2.69–2.83 Å; Se has 4 or 5 Br at 2.35–2.84 Å.

The relaxation of LuSe2Br11 on the coarser k-mesh, printed by the script:
step   energy/eV  volume/Å³  force/(eV/Å)  pressure/GPa  cycles
   1  -437.83204    858.881        0.3744         1.064       9
   2  -437.85341    876.171        0.3711         0.766      12
   3  -437.94837    879.608        0.0773         0.066      12
   4  -437.95071     880.51        0.0184         0.001      12

VASP's OSZICAR for LuSe2Br11, on the final 4×3×2 k-mesh:
       N       E                     dE             d eps       ncg     rms          rms(c)
DAV:   1    -0.438005891921E+03   -0.43801E+03   -0.39968E+00  4343   0.738E+00    0.110E+00
DAV:   2    -0.437984920033E+03    0.20972E-01   -0.23046E-01  5760   0.251E+00    0.564E-01
DAV:   3    -0.437987691817E+03   -0.27718E-02   -0.46050E-02  4866   0.614E-01    0.327E-01
DAV:   4    -0.437989508297E+03   -0.18165E-02   -0.45132E-03  5944   0.472E-01    0.128E-01
DAV:   5    -0.437990192165E+03   -0.68387E-03   -0.15064E-03  5853   0.187E-01    0.273E-02
DAV:   6    -0.437990195440E+03   -0.32750E-05   -0.27503E-04  5784   0.839E-02    0.183E-02
DAV:   7    -0.437990195940E+03   -0.49941E-06   -0.40404E-05  3784   0.521E-02
   1 F= -.43799020E+03 E0= -.43799020E+03  d E =-.368434E-15

Lu2SeBr10, as DFT relaxed it:
P1; a 6.750, b 6.751, c 10.277, α 104.0, β 106.6, γ 99.4
Lu 0.542 0.341 0.054
Lu 0.147 0.683 0.185
Se 0.726 0.449 0.705
Br 0.132 0.923 0.419
Br 0.939 0.747 0.681
Br 0.531 0.607 0.303
Br 0.545 0.109 0.803
Br 0.391 0.507 0.615
Br 0.751 0.701 0.012
Br 0.158 0.415 0.925
Br 0.341 0.003 0.105
Br 0.756 0.196 0.517
Br 0.934 0.319 0.212
Lu has 6 Br at 2.59–2.87 Å; Se has 3 Br at 2.32–2.38 Å.

The relaxation of Lu2SeBr10 on the coarser k-mesh, printed by the script:
step   energy/eV  volume/Å³  force/(eV/Å)  pressure/GPa  cycles
   1  -236.26831     418.31        0.4249         0.699      12
   2  -236.26689    426.727         0.421         0.412      13
   3   -236.2986    421.284        0.0798         0.031      13
   4  -236.29907    421.489        0.0187        -0.012      12

VASP's OSZICAR for Lu2SeBr10, on the final 4×4×3 k-mesh:
       N       E                     dE             d eps       ncg     rms          rms(c)
DAV:   1    -0.236328397281E+03   -0.23633E+03   -0.22089E+00  5416   0.165E+01    0.999E-01
DAV:   2    -0.236304355274E+03    0.24042E-01   -0.30724E-01  6320   0.331E+00    0.565E-01
DAV:   3    -0.236297799468E+03    0.65558E-02   -0.60159E-02  6168   0.192E+00    0.227E-01
DAV:   4    -0.236298952710E+03   -0.11532E-02   -0.13856E-02  6392   0.681E-01    0.143E-01
DAV:   5    -0.236299137844E+03   -0.18513E-03   -0.19424E-03  6344   0.236E-01    0.397E-02
DAV:   6    -0.236299263850E+03   -0.12601E-03   -0.62904E-04  6544   0.126E-01    0.257E-02
DAV:   7    -0.236299252007E+03    0.11843E-04   -0.10868E-04  6292   0.661E-02    0.147E-02
DAV:   8    -0.236299233633E+03    0.18374E-04   -0.23628E-05  5272   0.356E-02    0.553E-03
DAV:   9    -0.236299230497E+03    0.31363E-05   -0.82697E-06  3808   0.168E-02
   1 F= -.23629923E+03 E0= -.23629923E+03  d E =-.159997E-46

Lu2TaSeBr15, as DFT relaxed it:
P1; a 6.758, b 9.785, c 9.955, α 76.8, β 89.3, γ 89.6
Lu 0.118 0.850 0.418
Lu 0.613 0.986 0.556
Ta 0.123 0.590 0.153
Se 0.671 0.239 0.829
Br 0.270 0.848 0.162
Br 0.444 0.728 0.555
Br 0.792 0.472 0.796
Br 0.288 0.105 0.411
Br 0.422 0.495 0.283
Br 0.488 0.238 0.037
Br 0.822 0.720 0.059
Br 0.458 0.989 0.806
Br 0.788 0.988 0.302
Br 0.777 0.238 0.550
Br 0.973 0.362 0.173
Br 0.284 0.614 0.931
Br 0.967 0.595 0.405
Br 0.952 0.113 0.916
Br 0.939 0.834 0.671
Lu has 6 Br at 2.69–2.78 Å; Ta has 6 Br at 2.42–2.74 Å; Se has 3 Br at 2.33–2.39 Å.

The relaxation of Lu2TaSeBr15 on the coarser k-mesh, printed by the script:
step   energy/eV  volume/Å³  force/(eV/Å)  pressure/GPa  cycles
   1  -358.70921    631.333        0.3798         0.681      10
   2   -358.7142    644.042        0.3765          0.43      14
   3  -358.74428    640.735        0.0518         0.007      11
   4  -358.74619    640.374        0.0336        -0.009      11
   5  -358.74694    640.721        0.0079          0.02      13

VASP's OSZICAR for Lu2TaSeBr15, on the final 4×3×3 k-mesh:
       N       E                     dE             d eps       ncg     rms          rms(c)
DAV:   1    -0.358814987277E+03   -0.35881E+03   -0.38742E+00  5416   0.122E+01    0.415E+01
DAV:   2    -0.358748554244E+03    0.66433E-01   -0.40225E-01  6360   0.440E+00    0.252E+01
DAV:   3    -0.358776995967E+03   -0.28442E-01   -0.17541E-01  5864   0.357E+00    0.358E+00
DAV:   4    -0.358748357267E+03    0.28639E-01   -0.57177E-02  5384   0.117E+00    0.523E-01
DAV:   5    -0.358747047469E+03    0.13098E-02   -0.18782E-02  6168   0.155E+00    0.161E-01
DAV:   6    -0.358747544039E+03   -0.49657E-03   -0.46448E-03  6360   0.396E-01    0.112E-01
DAV:   7    -0.358747607921E+03   -0.63882E-04   -0.49790E-04  5704   0.123E-01    0.335E-02
DAV:   8    -0.358747615156E+03   -0.72351E-05   -0.58444E-05  5640   0.564E-02    0.262E-02
DAV:   9    -0.358747608144E+03    0.70119E-05   -0.15132E-05  3632   0.290E-02    0.174E-02
DAV:  10    -0.358747608262E+03   -0.11817E-06   -0.87784E-06  3400   0.140E-02
   1 F= -.35874761E+03 E0= -.35874761E+03  d E =-.223983E-26

LuTaSeBr10, as DFT relaxed it:
P1; a 6.685, b 7.218, c 19.432, α 89.0, β 83.9, γ 64.4
Lu 0.485 0.491 0.948
Lu 0.996 0.402 0.052
Ta 0.010 0.243 0.254
Ta 0.451 0.660 0.748
Se 0.581 0.669 0.492
Se 0.947 0.062 0.609
Br 0.113 0.241 0.544
Br 0.038 0.719 0.983
Br 0.546 0.643 0.069
Br 0.488 0.874 0.397
Br 0.921 0.841 0.526
Br 0.444 0.173 0.017
Br 0.416 0.043 0.219
Br 0.423 0.354 0.825
Br 0.607 0.463 0.259
Br 0.492 0.946 0.691
Br 0.962 0.097 0.130
Br 0.050 0.858 0.787
Br 0.065 0.407 0.353
Br 0.860 0.433 0.733
Br 0.968 0.960 0.311
Br 0.523 0.794 0.868
Br 0.053 0.544 0.174
Br 0.383 0.508 0.648
Br 0.532 0.384 0.459
Br 0.935 0.253 0.931
Lu has 6 Br at 2.72–2.75 Å; Ta has 6 Br at 2.41–2.75 Å; Se has 2 Br at 2.32–2.34 Å.

The relaxation of LuTaSeBr10 on the coarser k-mesh, printed by the script:
step   energy/eV  volume/Å³  force/(eV/Å)  pressure/GPa  cycles
   1  -494.70204    830.635        0.2961         0.616      12
   2  -494.70313    847.357        0.2898         0.382      14
   3  -494.73861    842.703        0.0777         0.141      14
   4  -494.74156    840.248        0.0389        -0.034      13

VASP's OSZICAR for LuTaSeBr10, on the final 4×4×2 k-mesh:
       N       E                     dE             d eps       ncg     rms          rms(c)
DAV:   1    -0.495041014260E+03   -0.49504E+03   -0.55724E+00  7554   0.141E+01    0.568E+01
DAV:   2    -0.494802991256E+03    0.23802E+00   -0.84835E-01  8440   0.551E+00    0.333E+01
DAV:   3    -0.494920576630E+03   -0.11759E+00   -0.36396E-01  7807   0.437E+00    0.588E+00
DAV:   4    -0.494797610775E+03    0.12297E+00   -0.16718E-01  7080   0.177E+00    0.800E-01
DAV:   5    -0.494803599736E+03   -0.59890E-02   -0.39665E-02  8312   0.102E+00    0.658E-01
DAV:   6    -0.494803929490E+03   -0.32975E-03   -0.72744E-03  7976   0.280E-01    0.130E-01
DAV:   7    -0.494804001190E+03   -0.71701E-04   -0.86178E-04  8480   0.145E-01    0.666E-02
DAV:   8    -0.494803999855E+03    0.13357E-05   -0.12679E-04  8688   0.167E-01    0.322E-02
DAV:   9    -0.494804012896E+03   -0.13041E-04   -0.76267E-05  5640   0.435E-02    0.201E-02
DAV:  10    -0.494804013665E+03   -0.76879E-06   -0.76312E-06  3856   0.317E-02
   1 F= -.49480401E+03 E0= -.49480401E+03  d E =-.240548E-16

LuTaSeBr12, as DFT relaxed it:
P1; a 6.620, b 7.258, c 9.804, α 96.3, β 90.1, γ 90.4
Lu 0.002 0.158 0.930
Ta 0.998 0.511 0.278
Se 0.500 0.966 0.730
Br 0.838 0.808 0.331
Br 0.162 0.173 0.188
Br 0.179 0.821 0.836
Br 0.821 0.162 0.672
Br 0.351 0.986 0.511
Br 0.152 0.483 0.499
Br 0.667 0.976 0.998
Br 0.847 0.496 0.020
Br 0.653 0.672 0.671
Br 0.331 0.314 0.827
Br 0.304 0.643 0.182
Br 0.694 0.331 0.328
Lu has 6 Br at 2.69–2.80 Å; Ta has 6 Br at 2.41–2.75 Å; Se has 6 Br at 2.38–2.84 Å.

The relaxation of LuTaSeBr12 on the coarser k-mesh, printed by the script:
step   energy/eV  volume/Å³  force/(eV/Å)  pressure/GPa  cycles
   1  -274.16448    458.052        0.2986         0.906       9
   2  -274.17366    467.273        0.2953         0.624      12
   3  -274.19915    468.262        0.0381         0.009      14
   4  -274.19941    468.221        0.0051         0.012      13

VASP's OSZICAR for LuTaSeBr12, on the final 4×3×3 k-mesh:
       N       E                     dE             d eps       ncg     rms          rms(c)
DAV:   1    -0.274362903323E+03   -0.27436E+03   -0.29690E+00  3304   0.855E+00    0.419E+01
DAV:   2    -0.274201557922E+03    0.16135E+00   -0.36918E-01  4008   0.279E+00    0.251E+01
DAV:   3    -0.274270837223E+03   -0.69279E-01   -0.14003E-01  3660   0.197E+00    0.491E+00
DAV:   4    -0.274195828699E+03    0.75009E-01   -0.71300E-02  3648   0.119E+00    0.562E-01
DAV:   5    -0.274199551953E+03   -0.37233E-02   -0.16313E-02  3696   0.420E-01    0.449E-01
DAV:   6    -0.274199527389E+03    0.24563E-04   -0.18883E-03  4296   0.149E-01    0.173E-01
DAV:   7    -0.274199531224E+03   -0.38349E-05   -0.16617E-04  4252   0.503E-02    0.104E-01
DAV:   8    -0.274199545415E+03   -0.14191E-04   -0.33813E-05  3776   0.229E-02    0.351E-02
DAV:   9    -0.274199545858E+03   -0.44341E-06   -0.52785E-06  2400   0.105E-02
   1 F= -.27419955E+03 E0= -.27419955E+03  d E =-.264741E-36

LuTaBr8, as DFT relaxed it:
C2/c; a 12.313, b 15.433, c 6.732, α 90.0, β 90.3, γ 90.0
Lu 4e 0.500 0.567 0.750
Ta 4e 0.500 0.170 0.250
Br 8f 0.622 0.698 0.596
Br 8f 0.615 0.188 0.549
Br 8f 0.379 0.069 0.408
Br 8f 0.130 0.944 0.580
Lu has 6 Br at 2.73–2.74 Å; Ta has 6 Br at 2.42–2.74 Å.

The relaxation of LuTaBr8 on the coarser k-mesh, printed by the script:
step   energy/eV  volume/Å³  force/(eV/Å)  pressure/GPa  cycles
   1  -414.18886    630.663        0.1942         0.636      12
   2  -414.19319    643.358        0.1925         0.374      16
   3  -414.20863    639.613        0.0058        -0.006      13

VASP's OSZICAR for LuTaBr8, on the final 4×3×3 k-mesh:
       N       E                     dE             d eps       ncg     rms          rms(c)
DAV:   1    -0.414375714348E+03   -0.41438E+03   -0.46385E+00  4224   0.129E+01    0.567E+01
DAV:   2    -0.414205731994E+03    0.16998E+00   -0.56596E-01  4896   0.548E+00    0.332E+01
DAV:   3    -0.414276169856E+03   -0.70438E-01   -0.21966E-01  4048   0.214E+00    0.622E+00
DAV:   4    -0.414206655805E+03    0.69514E-01   -0.75005E-02  3888   0.116E+00    0.853E-01
DAV:   5    -0.414209411424E+03   -0.27556E-02   -0.20652E-02  4648   0.509E-01    0.452E-01
DAV:   6    -0.414209500036E+03   -0.88611E-04   -0.33162E-03  4576   0.174E-01    0.111E-01
DAV:   7    -0.414209514130E+03   -0.14094E-04   -0.24131E-04  4504   0.557E-02    0.285E-02
DAV:   8    -0.414209522430E+03   -0.83005E-05   -0.41017E-05  3760   0.253E-02    0.814E-03
DAV:   9    -0.414209522431E+03   -0.69849E-09   -0.30040E-06  2160   0.657E-03
   1 F= -.41420952E+03 E0= -.41420952E+03  d E =-.298575E-36

SeBr4, as DFT relaxed it:
C2/c; a 17.131, b 10.458, c 15.415, α 90.0, β 116.7, γ 90.0
Se 8f 0.501 0.731 0.892
Se 8f 0.360 0.022 0.681
Br 8f 0.619 0.745 0.050
Br 8f 0.500 0.504 0.874
Br 8f 0.874 0.752 0.693
Br 8f 0.500 0.007 0.626
Br 8f 0.613 0.747 0.563
Br 8f 0.257 0.019 0.513
Br 8f 0.629 0.749 0.815
Br 8f 0.257 0.006 0.746
Se has 3 Br at 2.37–2.42 Å.

The relaxation of SeBr4 on the coarser k-mesh, printed by the script:
step   energy/eV  volume/Å³  force/(eV/Å)  pressure/GPa  cycles
   1  -536.88294   1449.059        0.2253        -0.752       8
   2  -537.03468   1420.269         0.227        -0.708      10
   3  -537.29257   1372.533        0.2174         -0.63       9
   4  -537.52891    1324.09        0.1896        -0.501       9
   5  -537.69389   1281.971        0.1475        -0.333       9
   6  -537.77765   1241.256        0.0666        -0.069       9
   7  -537.78272   1233.798         0.017         0.005       9

VASP's OSZICAR for SeBr4, on the final 3×3×2 k-mesh:
       N       E                     dE             d eps       ncg     rms          rms(c)
DAV:   1    -0.537779875813E+03   -0.53778E+03   -0.48902E+00  3712   0.671E+00    0.992E-01
DAV:   2    -0.537761141480E+03    0.18734E-01   -0.11858E-01  4200   0.106E+00    0.502E-01
DAV:   3    -0.537766080465E+03   -0.49390E-02   -0.55508E-02  4216   0.480E-01    0.255E-01
DAV:   4    -0.537766094724E+03   -0.14259E-04   -0.60348E-03  4008   0.229E-01    0.150E-01
DAV:   5    -0.537766682460E+03   -0.58774E-03   -0.25362E-03  3982   0.131E-01    0.272E-02
DAV:   6    -0.537766670069E+03    0.12391E-04   -0.13543E-04  4176   0.248E-02    0.203E-02
DAV:   7    -0.537766665121E+03    0.49478E-05   -0.36754E-05  3192   0.166E-02
   1 F= -.53776667E+03 E0= -.53776667E+03  d E =-.253919E-20

SeBr, as DFT relaxed it:
Aea2; a 14.525, b 6.524, c 5.086, α 90.0, β 90.0, γ 90.0
Se 8b 0.449 0.869 0.182
Br 8b 0.168 0.435 0.505
Se has 1 Br at 2.41 Å; Se–Se contacts of 2.26 Å.

The relaxation of SeBr on the coarser k-mesh, printed by the script:
step   energy/eV  volume/Å³  force/(eV/Å)  pressure/GPa  cycles
   1  -109.61868    269.208        0.0409        -0.788       8
   2  -109.64526     263.85        0.0438        -0.685      10
   3  -109.69317     251.42        0.0346        -0.324      10
   4  -109.70752     238.16        0.0463         0.238      10
   5  -109.70865    240.973         0.004         0.012      10

VASP's OSZICAR for SeBr, on the final 6×6×2 k-mesh:
       N       E                     dE             d eps       ncg     rms          rms(c)
DAV:   1    -0.109727721883E+03   -0.10973E+03   -0.90685E-01  2096   0.605E+00    0.660E-01
DAV:   2    -0.109705909891E+03    0.21812E-01   -0.77260E-02  2472   0.170E+00    0.297E-01
DAV:   3    -0.109706907999E+03   -0.99811E-03   -0.22305E-02  2688   0.637E-01    0.174E-01
DAV:   4    -0.109707245555E+03   -0.33756E-03   -0.30308E-03  2424   0.308E-01    0.795E-02
DAV:   5    -0.109707244518E+03    0.10367E-05   -0.46691E-04  2448   0.168E-01    0.140E-02
DAV:   6    -0.109707251759E+03   -0.72414E-05   -0.13437E-04  2456   0.562E-02    0.113E-02
DAV:   7    -0.109707250111E+03    0.16488E-05   -0.88573E-06  2384   0.139E-02
   1 F= -.10970725E+03 E0= -.10970725E+03  d E =-.218935E-13
